# A search for the first reaction for S9: Ra2HoIn2I13

Its self-consistent runs, the preliminary ones and those for corrections included. Energies and band edges depend on the cutoff and k-points, and different programs and functionals share no zero
| Program | Functional | Cutoff (eV) | Cell | Å³/atom | k-points | Energy (eV) | Pressure (GPa) | Largest force (eV/Å) |
| --- | --- | --- | --- | --- | --- | --- | --- | --- |
| VASP | r2scan+rvv10 (spin, 4f in the core) | 500 | Ho2I6 | 47.050 | 4 | −224.04359 |  | 0.0555 |
| VASP | r2scan+rvv10 (4f in the core) | 600 | Ho2I6 | 41.946 | 4 | −224.14514 | 0.015 | 0.0027 |
| VASP | r2scan+rvv10 (4f in the core) | 600 | Ho2I6 | 41.854 | 4 | −224.18281 | 0.009 | 0.0029 |
| VASP | r2scan+rvv10 (4f in the core) | 600 | Ho2I6 | 41.854 | 14 | −224.18326 | 0.004 | 0.0034 |
| VASP | r2scan+rvv10 (spin) | 500 | In2I6 | 41.817 | 10 | −195.37711 |  | 0.0607 |
| VASP | r2scan+rvv10 | 600 | In2I6 | 39.793 | 6 | −195.40604 | 0.001 | 0.0163 |
| VASP | r2scan+rvv10 | 600 | In2I6 | 39.793 | 24 | −195.42696 | −0.045 | 0.0297 |
| VASP | r2scan+rvv10 (spin) | 500 | Ra4I8 | 45.977 | 6 | −475.64024 |  | 0.1343 |
| VASP | r2scan+rvv10 | 600 | Ra4I8 | 44.560 | 5 | −475.71746 | 0.016 | 0.0119 |
| VASP | r2scan+rvv10 | 600 | Ra4I8 | 44.560 | 16 | −475.74414 | −0.025 | 0.0195 |
| VASP | r2scan+rvv10 (spin) | 500 | Ra1I8In2 | 57.382 | 4 | −313.45057 |  | 0.1263 |
| VASP | r2scan+rvv10 | 600 | Ra1I8In2 | 47.388 | 4 | −313.82586 | 0.010 | 0.0277 |
| VASP | r2scan+rvv10 | 600 | Ra1I8In2 | 47.654 | 4 | −313.80471 | −0.018 | 0.0197 |
| VASP | r2scan+rvv10 | 600 | Ra1I8In2 | 47.654 | 16 | −313.83330 | −0.040 | 0.0415 |
| VASP | r2scan+rvv10 | 600 | O1H2 | 650.000 | 1 | −15.06425 | −0.002 | 0.0013 |
| VASP | r2scan+rvv10 | 600 | O1H2 | 650.000 | 1 | −15.06426 | −0.002 | 0.0012 |
| VASP | r2scan+rvv10 (spin) | 500 | H24O12 | 7.553 | 6 | −189.25167 |  | 0.1471 |
| VASP | r2scan+rvv10 | 600 | H24O12 | 7.623 | 6 | −189.36414 | 0.038 | 0.0126 |
| VASP | r2scan+rvv10 | 600 | H24O12 | 7.623 | 16 | −189.36346 | −0.243 | 0.0133 |
| VASP | r2scan+rvv10 (spin) | 500 | H24O12 | 7.799 | 6 | −189.14530 |  | 0.1302 |
| VASP | r2scan+rvv10 | 600 | H24O12 | 7.701 | 6 | −189.29033 | 0.054 | 0.0072 |
| VASP | r2scan+rvv10 | 600 | H24O12 | 7.701 | 18 | −189.29000 | −0.189 | 0.0077 |
| VASP | r2scan+rvv10 (spin) | 500 | H8O4 | 6.227 | 12 | −63.04217 |  | 0.1829 |
| VASP | r2scan+rvv10 | 600 | H8O4 | 6.065 | 12 | −63.09342 | 0.128 | 0.0228 |
| VASP | r2scan+rvv10 | 600 | H8O4 | 6.065 | 40 | −63.09322 | −0.156 | 0.0229 |
| VASP | r2scan+rvv10 (spin) | 500 | H14I2O6 | 10.964 | 10 | −151.16873 |  | 0.1696 |
| VASP | r2scan+rvv10 | 600 | H14I2O6 | 10.652 | 8 | −151.26655 | −0.006 | 0.0148 |
| VASP | r2scan+rvv10 | 600 | H14I2O6 | 10.652 | 30 | −151.26727 | −0.153 | 0.0157 |
| VASP | r2scan+rvv10 (spin, 4f in the core) | 500 | Ho2I2O2 | 24.105 | 9 | −143.85429 |  | 0.0517 |
| VASP | r2scan+rvv10 (4f in the core) | 600 | Ho2I2O2 | 23.273 | 9 | −143.87211 | 0.117 | 0.0106 |
| VASP | r2scan+rvv10 (4f in the core) | 600 | Ho2I2O2 | 23.273 | 26 | −143.87332 | 0.088 | 0.0113 |
| VASP | r2scan+rvv10 (spin) | 500 | Ra2H8I4O4 | 20.381 | 7 | −301.37110 |  | 0.1664 |
| VASP | r2scan+rvv10 | 600 | Ra2H8I4O4 | 19.265 | 6 | −301.59671 | −0.039 | 0.0140 |
| VASP | r2scan+rvv10 | 600 | Ra2H8I4O4 | 19.265 | 21 | −301.59970 | −0.075 | 0.0156 |
